# Local structure and the atoms' vibrations: K7Na7Tl7Ag7Hg8O18, polymorph S17

The nominal charges in K7Na7Tl7Ag7Hg8O18 are K +1, Na +1, Tl +1, Ag +1, Hg +1 and O -2.

Local structure and the atoms' vibrations of polymorph S17: near contacts, from the learned potential's harmonic phonons
| Pair | Contacts in the primitive cell | Mean length (Å) | Static variance (Å²) | Thermal σ² at 20 K (Å²) | At 300 K | Range of lengths (Å) | Range of σ² at 300 K |
| --- | --- | --- | --- | --- | --- | --- | --- |
| Na–O | 26 | 2.313 | 0.0045 | 0.0063 | 0.0122 | 2.183 to 2.489 | 0.0077 to 0.0204 |
| K–O | 30 | 2.767 | 0.0207 | 0.0072 | 0.0218 | 2.552 to 3.185 | 0.0100 to 0.0474 |
| Ag–O | 7 | 2.275 | 0.0096 | 0.0042 | 0.0097 | 2.152 to 2.422 | 0.0048 to 0.0170 |
| Hg–O | 9 | 2.017 | 0.0028 | 0.0021 | 0.0027 | 1.968 to 2.143 | 0.0021 to 0.0047 |
| Tl–O | 20 | 2.305 | 0.0106 | 0.0037 | 0.0078 | 2.156 to 2.545 | 0.0038 to 0.0183 |
| K–Na | 15 | 3.512 | 0.0871 | 0.0073 | 0.0253 | 3.055 to 3.971 | 0.0166 to 0.0397 |

The atoms' vibrations in S17, where β is the reduced partition function ratio for a nominal isotope one unit heavier than the element's mean mass
| Element | Kinetic energy at 300 K (meV) | Mean force constant (N/m) | 1000 ln β per mass unit at 300 K | At 600 K |
| --- | --- | --- | --- | --- |
| O | 47.51 | 119 | 19.88 | 5.23 |
| Na | 42.44 | 69 | 5.91 | 1.51 |
| K | 40.23 | 46 | 1.40 | 0.35 |
| Ag | 39.71 | 81 | 0.33 | 0.08 |
| Hg | 39.69 | 155 | 0.17 | 0.05 |
| Tl | 39.59 | 134 | 0.15 | 0.04 |

Limits and warnings
The motion is harmonic, so the peaks are symmetric. These values have no error bar of their own.
In S17 46% of the rms force at 600 K isn't harmonic, so its values at that temperature and above are rough.
For Ag in S17 41% of the rms force isn't harmonic at 300 K, so that element's motion is rough from there.
No separate long-range electric term is added to the phonons, so the splitting of longitudinal from transverse optical modes is missing at Γ and rough near it.
Neutrons are strongly absorbed by natural Hg, and that absorption is left out.

Wall time and hardware
The phonons, the pair distributions and the neutron spectra together, in the learned potential, for S17 (54 atoms in the cell): 126 s on one H100 and 20 CPU cores, both shared with up to five other calculations.
